# Excerpts of the DFT runs: Cs2KZn6H12Au3N6O30

Calculated with VASP (r²SCAN+rVV10).

The nominal charges in Cs2KZn6H12Au3N6O30 are Cs +1, K +1, Zn +2, H +1, Au +1, N +5 and O -2.

VASP, the last line of OSZICAR for every state that had DFT:
polymorph F1, state F1-1, 60 atoms: 1 F= -.58503165E+03 E0= -.58503165E+03  d E =-.102961E-37
    E0 / atoms = -585.03165 / 60 = -9.75053 eV
polymorph S23, state S23, 60 atoms: 1 F= -.58496779E+03 E0= -.58496779E+03  d E =-.597459E-43
    E0 / atoms = -584.96779 / 60 = -9.74946 eV
polymorph F2, state F2-1, 60 atoms: 1 F= -.58495327E+03 E0= -.58495327E+03  d E =-.768561E-43
    E0 / atoms = -584.95327 / 60 = -9.74922 eV
polymorph F1, state F1-2, 60 atoms: 1 F= -.58495024E+03 E0= -.58495024E+03  d E =-.366652E-35
    E0 / atoms = -584.95024 / 60 = -9.74917 eV
polymorph S26, state S26, 60 atoms: 1 F= -.58494696E+03 E0= -.58494696E+03  d E =-.244917E-99
    E0 / atoms = -584.94696 / 60 = -9.74912 eV
polymorph S22, state S22, 60 atoms: 1 F= -.58493118E+03 E0= -.58493118E+03  d E =-.171476E-19
    E0 / atoms = -584.93118 / 60 = -9.74885 eV
polymorph S16, state S16, 60 atoms: 1 F= -.58491372E+03 E0= -.58491372E+03  d E =-.529283E-16
    E0 / atoms = -584.91372 / 60 = -9.74856 eV
polymorph F2, state F2-2, 60 atoms: 1 F= -.58490383E+03 E0= -.58490383E+03  d E =-.936853E-56
    E0 / atoms = -584.90383 / 60 = -9.74840 eV
polymorph F3, state F3-1, 60 atoms: 1 F= -.58490216E+03 E0= -.58490216E+03  d E =-.826497E-25
    E0 / atoms = -584.90216 / 60 = -9.74837 eV
polymorph S34, state S34, 60 atoms: 1 F= -.58489607E+03 E0= -.58489607E+03  d E =-.118832E-19
    E0 / atoms = -584.89607 / 60 = -9.74827 eV
polymorph S113, state S113, 60 atoms: 1 F= -.58443364E+03 E0= -.58443364E+03  d E =-.244928E-16
    E0 / atoms = -584.43364 / 60 = -9.74056 eV
polymorph S159, state S159, 60 atoms: 1 F= -.58433816E+03 E0= -.58433816E+03  d E =-.804357E-18
    E0 / atoms = -584.33816 / 60 = -9.73897 eV
polymorph S159, state S184, 60 atoms: 1 F= -.58433615E+03 E0= -.58433615E+03  d E =-.760772E-23
    E0 / atoms = -584.33615 / 60 = -9.73894 eV
polymorph S142, state S142, 60 atoms: 1 F= -.58429743E+03 E0= -.58429743E+03  d E =-.315133E-43
    E0 / atoms = -584.29743 / 60 = -9.73829 eV
polymorph S218, state S218, 60 atoms: 1 F= -.58419481E+03 E0= -.58419481E+03  d E =-.659164E-31
    E0 / atoms = -584.19481 / 60 = -9.73658 eV
polymorph F1, state F1-SQS, 60 atoms: 1 F= -.58131945E+03 E0= -.58131945E+03  d E =-.665931E-33
    E0 / atoms = -581.31945 / 60 = -9.68866 eV
The same for the competing phases that are in no reaction up to 1200 K:
AuCs3O2, 72 atoms: 1 F= -.17616563E+04 E0= -.17616563E+04  d E =-.264404E-18
    E0 / atoms = -1761.65630 / 72 = -24.46745 eV
CsO2 (a lone molecule), 3 atoms: 1 F= -.38922137E+02 E0= -.38922137E+02  d E =-.105067E-16  mag=     1.0000
    E0 / atoms = -38.92214 / 3 = -12.97405 eV

VASP's OSZICAR for state F1-1:
       N       E                     dE             d eps       ncg     rms          rms(c)
DAV:   1    -0.585167359450E+03   -0.58517E+03   -0.85960E+00  8264   0.226E+01    0.373E+00
DAV:   2    -0.585048053739E+03    0.11931E+00   -0.10903E+00  9520   0.993E+00    0.427E+00
DAV:   3    -0.585044008298E+03    0.40454E-02   -0.19369E-01  9408   0.238E+00    0.378E+00
DAV:   4    -0.585069219703E+03   -0.25211E-01   -0.77163E-02  9368   0.395E+00    0.145E+00
DAV:   5    -0.585030545072E+03    0.38675E-01   -0.53677E-02  8984   0.375E+00    0.578E-01
DAV:   6    -0.585031883714E+03   -0.13386E-02   -0.45707E-02  9520   0.120E+00    0.406E-01
DAV:   7    -0.585032111815E+03   -0.22810E-03   -0.31860E-03  9592   0.819E-01    0.317E-01
DAV:   8    -0.585032021852E+03    0.89964E-04   -0.77299E-04  9224   0.417E-01    0.201E-01
DAV:   9    -0.585031735673E+03    0.28618E-03   -0.64900E-04  9432   0.390E-01    0.905E-02
DAV:  10    -0.585031689830E+03    0.45843E-04   -0.51061E-04  9352   0.168E-01    0.428E-02
DAV:  11    -0.585031662673E+03    0.27157E-04   -0.85485E-05  5824   0.129E-01    0.295E-02
DAV:  12    -0.585031651887E+03    0.10786E-04   -0.24222E-05  4480   0.101E-01
   1 F= -.58503165E+03 E0= -.58503165E+03  d E =-.102961E-37

VASP's OUTCAR for state F1-1, positions and forces, with the atoms in the order H H H H H H H H H H H H N N N N N N O O O O O O O O O O O O O O O O O O O O O O O O O O O O O O K Zn Zn Zn Zn Zn Zn Cs Cs Au Au Au:
 POSITION                                       TOTAL-FORCE (eV/Angst)
 -----------------------------------------------------------------------------------
      3.03503      0.89168      7.86425         0.003433      0.004236     -0.005535
     -0.00517     -0.35731      9.26173         0.001483      0.004703      0.000484
      7.13241      0.63098      2.30067         0.001989      0.000831     -0.001751
      2.49935     -0.30045      2.29453         0.001388      0.001203     -0.001715
      2.62462      5.76358      9.20842         0.001227      0.000041      0.001458
      4.83094      3.52995     10.19839        -0.000294     -0.000476      0.000425
      4.34345      5.15627      2.73315        -0.000733     -0.016638     -0.003210
      2.05742      0.21909      9.00280        -0.001290      0.001623      0.000786
      2.26965      2.81362      9.55842         0.002207      0.001789     -0.000471
     -1.06892      4.36173      9.44807        -0.000881     -0.001504     -0.000862
      5.74713      2.01641      0.84331         0.007305     -0.002211      0.004414
      1.43083      7.21670      1.65994        -0.010203     -0.004733     -0.006931
      2.76300      2.99152      6.85070         0.001566      0.001504     -0.000390
      1.09321      3.21369      4.21044         0.005899     -0.002677     -0.005964
     -2.04564      1.19544      8.29985         0.001799      0.003474     -0.010616
     -3.33399      5.19655      8.40378        -0.000389      0.001271      0.001197
      5.96363     -0.33384      4.20923        -0.006643     -0.000271     -0.000731
     -1.65045      5.56365      3.61056        -0.000818     -0.001822     -0.008053
      7.29760      0.80238      1.34107         0.000572      0.001934     -0.006036
      0.60883      0.19165      9.78814         0.000237      0.000454     -0.000285
      1.71004      5.89077      9.52258        -0.002821     -0.000493     -0.001966
     -0.26302      7.58676      1.40604        -0.001809     -0.001087     -0.005839
      3.96758      4.39685      2.26594         0.002304      0.014355      0.000863
      4.81190      3.43282     11.17897         0.001039      0.000115      0.000954
      4.80175      3.99751      8.57543         0.003337      0.002631      0.003441
      5.90298      0.58853      7.33816         0.021145      0.018434      0.013305
     -1.13576      6.68905      3.80438         0.002741      0.004545     -0.010027
      3.28881      6.48237      4.35079         0.009620     -0.010156      0.012775
      3.29462      1.86125      6.62358         0.002432      0.003579     -0.004479
      1.88871      2.45291      3.64260        -0.008241      0.003283     -0.001221
      6.68832      0.67495      3.91007         0.003569      0.013173     -0.014845
     -2.21084      4.96369      4.54364         0.000291     -0.008551      0.010595
      3.06306      3.95590      6.13477        -0.011502      0.004516      0.008411
      0.38391      2.87034      5.15797        -0.007903     -0.005580      0.002186
     -0.97954      1.83862      8.15513        -0.022186     -0.029370      0.009703
     -4.17506      6.14159      8.47101         0.003092     -0.004190      0.002809
      5.97121      1.12221      9.45588         0.000078      0.008812     -0.006877
      0.98893      4.43743      3.80624         0.008332      0.001585      0.000578
      4.73962     -0.17741      4.34504        -0.004913     -0.006979     -0.002117
     -2.14328      5.45820      8.13815        -0.008917     -0.000006      0.002625
      1.93444      3.10550      7.78253         0.010913     -0.004723      0.007112
     -1.60937      5.03509      2.46014        -0.004613      0.007087     -0.004561
     -0.66840      3.96366     10.23812         0.001948     -0.001773      0.002458
      5.17887      2.43033      0.17618        -0.010087      0.002051     -0.004305
      1.93267      2.75873     10.47348        -0.003078     -0.000034      0.005912
      2.94905      0.16803      8.55208        -0.000627     -0.005324      0.012214
      2.21683      6.66163      1.47996         0.010410      0.008457      0.004589
      0.82531      4.22598      0.81157         0.000541     -0.000832     -0.001945
      4.70729      2.63337      4.28412         0.000247      0.000505     -0.001174
      2.07908      4.84439      2.20674        -0.003606     -0.000935     -0.002880
      1.17432      4.63794     10.88357         0.001913      0.001016      0.004749
     -0.43158      5.74165      0.69033        -0.001949     -0.004407     -0.000804
      4.71792      4.26489      0.49021         0.002299     -0.002083      0.003166
     -0.01663      2.03412     10.18747        -0.000811     -0.003594      0.004546
      4.47221     -0.19461      9.76157         0.001322     -0.000328      0.002035
      0.36997     -0.02826      6.00162        -0.000698     -0.003038      0.003993
      0.58675      5.73637      6.51304         0.000144     -0.000384      0.001583
      5.18677      7.20625      0.58447        -0.002911      0.009004     -0.006900
      2.38148      1.04086      0.06617        -0.001207     -0.001952     -0.002003
     -0.12369      2.50821      1.15610         0.002309     -0.000064     -0.004872
 -----------------------------------------------------------------------------------
    total drift:                                0.015060      0.008976     -0.019638
